# Phonons of KBr in DFT: K5Mn5Se3Br9

Calculated with VASP (r²SCAN+rVV10) and phonopy.

## The displacements

| Run | Atom | Displacement (Å) | Energy above the undisplaced cell (meV) | Restoring force over displacement (eV/Å²) | Electronic steps |
| --- | --- | --- | --- | --- | --- |
| 1 | K 1 | 0.0063 0.0000 0.0190 | 0.39 | 1.956 | 10 |
| 2 | Br 14 | 0.0063 0.0000 0.0190 | 0.40 | 1.984 | 8 |
| 3 | K 1 | −0.0063 −0.0000 −0.0190 | 0.39 | 1.955 | 8 |
| 4 | Br 14 | −0.0063 −0.0000 −0.0190 | 0.40 | 1.984 | 8 |

## The run that the report quotes

```
DAV:   2    -0.327277533024E+03   -0.10111E-01   -0.33633E-01   424   0.314E+00    0.181E+00
DAV:   3    -0.327274353570E+03    0.31795E-02   -0.10476E-02   368   0.335E-01    0.128E+00
DAV:   4    -0.327274901406E+03   -0.54784E-03   -0.21884E-02   336   0.442E-01    0.364E-01
DAV:   5    -0.327275362029E+03   -0.46062E-03   -0.28810E-03   368   0.177E-01    0.276E-01
DAV:   6    -0.327275289624E+03    0.72405E-04   -0.48903E-04   336   0.776E-02    0.587E-02
DAV:   7    -0.327275294082E+03   -0.44579E-05   -0.47413E-05   368   0.303E-02    0.367E-02
DAV:   8    -0.327275294299E+03   -0.21667E-06   -0.35519E-06   264   0.824E-03
   1 F= -.32727529E+03 E0= -.32727529E+03  d E =-.641667E-21
```

```
  FREE ENERGIE OF THE ION-ELECTRON SYSTEM (eV)
  ---------------------------------------------------
  free  energy   TOTEN  =      -327.27529430 eV

  energy  without entropy=     -327.27529430  energy(sigma->0) =     -327.27529430
 POSITION                                       TOTAL-FORCE (eV/Angst)
 -----------------------------------------------------------------------------------
      0.00000      0.00000      0.00000         0.000750      0.000630      0.000608
      9.80904     -9.80904      0.00000        -0.004012      0.000014     -0.001777
      9.80904     -6.53936      3.26968        -0.000367      0.000346      0.000208
      9.80904     -3.26968      6.53936        -0.000869     -0.000519      0.000129
      9.80904     -9.80904      6.53936        -0.000232      0.000232      0.000436
      3.26968     -9.80904      0.00000        -0.000545      0.000342     -0.001707
      3.26968     -6.53936      3.26968        -0.000618     -0.000045     -0.011544
      3.26968     -3.26968      6.53936         0.000284     -0.000843      0.000897
      6.53936     -9.80904      3.26968         0.000572     -0.000919      0.000668
      6.53936     -6.53936      6.53936        -0.000528     -0.000300     -0.012673
      3.26968     -3.26968      0.00000        -0.000433      0.000416     -0.001789
      6.53936     -6.53936      0.00000        -0.004164     -0.000053     -0.001599
      6.53936     -3.26968      3.26968         0.000681      0.000368      0.000550
      3.26335     -6.53936     -0.01897         0.012300     -0.000225      0.037733
      3.26968     -3.26968      3.26968         0.000272     -0.001293     -0.001481
      3.26968     -9.80904      3.26968         0.000002      0.002097     -0.001229
      3.26968     -6.53936      6.53936        -0.001669      0.000106     -0.002870
      9.80904     -6.53936     -0.00000        -0.001084      0.000472      0.000509
      6.53936     -6.53936      3.26968        -0.002073     -0.000034     -0.002765
      6.53936     -3.26968      6.53936        -0.000169      0.001731     -0.000989
      6.53936     -9.80904      6.53936         0.000171     -0.001646     -0.001767
      9.80904     -6.53936      6.53936         0.001694      0.000308     -0.000758
      6.53936     -3.26968      0.00000        -0.000360     -0.000596      0.000709
      6.53936     -9.80904     -0.00000        -0.000637      0.000604      0.000413
      9.80904     -3.26968      3.26968        -0.000245     -0.001000      0.000553
      9.80904     -9.80904      3.26968         0.001279     -0.000195     -0.000461
 -----------------------------------------------------------------------------------
    total drift:                                0.000314     -0.000387      0.000094
```

## Frequencies at the wave vectors that the supercell holds, in THz

(−0.308, −0.077, −0.462): 1.32 1.69 2.56 3.60 3.80 4.01

(0.154, −0.462, 0.231): 1.73 2.28 2.63 3.25 3.69 4.21

Further known sources of error: the phonons' missing dipole–dipole term; the cell's limited size; the mesh of k-points or wave vectors.
